# Phonons of MgSc2F8 in DFT: SmMgScInF11

Calculated with VASP (r²SCAN+rVV10) and phonopy.

## The displacements

| Run | Atom | Displacement (Å) | Energy above the undisplaced cell (meV) | Restoring force over displacement (eV/Å²) | Electronic steps |
| --- | --- | --- | --- | --- | --- |
| 1 | F 1 | −0.0159 0.0122 0.0000 | 0.80 | 4.562 | 10 |
| 2 | F 1 | −0.0082 0.0000 −0.0182 | 3.37 | 17.484 | 10 |
| 3 | F 9 | −0.0159 0.0122 0.0000 | 2.13 | 11.137 | 10 |
| 4 | F 9 | −0.0082 0.0000 −0.0182 | 0.35 | 2.308 | 10 |
| 5 | F 25 | −0.0082 0.0000 −0.0182 | 1.99 | 10.354 | 10 |
| 6 | F 25 | −0.0159 0.0122 0.0000 | 1.63 | 8.106 | 10 |
| 7 | F 25 | 0.0159 0.0122 −0.0000 | 1.02 | 5.749 | 10 |
| 8 | F 57 | −0.0159 0.0122 0.0000 | 1.96 | 10.296 | 10 |
| 9 | F 57 | −0.0082 0.0000 −0.0182 | 0.38 | 2.277 | 10 |
| 10 | Mg 65 | −0.0159 0.0122 0.0000 | 2.26 | 11.849 | 10 |
| 11 | Mg 65 | −0.0082 0.0000 −0.0182 | 2.77 | 14.449 | 10 |
| 12 | Sc 73 | −0.0159 0.0122 0.0000 | 4.03 | 20.459 | 10 |
| 13 | Sc 73 | −0.0082 0.0000 −0.0182 | 3.55 | 17.928 | 10 |
| 14 | F 9 | 0.0159 −0.0122 −0.0000 | 2.09 | 10.989 | 10 |
| 15 | F 9 | 0.0082 −0.0000 0.0182 | 0.36 | 2.380 | 10 |
| 16 | F 25 | 0.0082 −0.0000 0.0182 | 1.91 | 10.213 | 10 |
| 17 | F 25 | 0.0159 −0.0122 −0.0000 | 1.42 | 8.203 | 10 |
| 18 | F 25 | −0.0159 −0.0122 0.0000 | 1.07 | 5.757 | 10 |
| 19 | Sc 73 | 0.0159 −0.0122 −0.0000 | 3.95 | 20.539 | 10 |
| 20 | Sc 73 | 0.0082 −0.0000 0.0182 | 3.31 | 17.603 | 10 |
| 21 | F 1 | 0.0159 −0.0122 −0.0000 | 0.80 | 4.562 | 10 |
| 22 | F 1 | 0.0082 −0.0000 0.0182 | 3.37 | 17.477 | 10 |
| 23 | F 57 | 0.0159 −0.0122 −0.0000 | 1.96 | 10.303 | 10 |
| 24 | F 57 | 0.0082 −0.0000 0.0182 | 0.37 | 2.279 | 10 |
| 25 | Mg 65 | 0.0159 −0.0122 −0.0000 | 2.26 | 11.847 | 10 |
| 26 | Mg 65 | 0.0082 −0.0000 0.0182 | 2.77 | 14.452 | 10 |

## The run that the report quotes

```
DAV:   4    -0.796689613686E+03   -0.22100E-01   -0.31340E-01  1488   0.294E+00    0.111E+00
DAV:   5    -0.796660561057E+03    0.29053E-01   -0.10974E-01  1488   0.179E+00    0.116E-01
DAV:   6    -0.796661510884E+03   -0.94983E-03   -0.12056E-02  1480   0.563E-01    0.116E-01
DAV:   7    -0.796661452548E+03    0.58336E-04   -0.59585E-04  1544   0.134E-01    0.839E-02
DAV:   8    -0.796661338873E+03    0.11367E-03   -0.29282E-04  1432   0.893E-02    0.214E-02
DAV:   9    -0.796661335406E+03    0.34670E-05   -0.56315E-05  1424   0.359E-02    0.883E-03
DAV:  10    -0.796661335138E+03    0.26744E-06   -0.22499E-06   640   0.155E-02
   1 F= -.79666134E+03 E0= -.79666134E+03  d E =-.475152E-21
```

```
  FREE ENERGIE OF THE ION-ELECTRON SYSTEM (eV)
  ---------------------------------------------------
  free  energy   TOTEN  =      -796.66133514 eV

  energy  without entropy=     -796.66133514  energy(sigma->0) =     -796.66133514
 POSITION                                       TOTAL-FORCE (eV/Angst)
 -----------------------------------------------------------------------------------
     -4.29568      6.57671      0.00535         0.031104     -0.014989      0.027646
     -2.20381      0.00000     -4.87814         0.000587     -0.000700      0.014862
      0.00000      3.28836      0.00000        -0.004512      0.004052     -0.000215
     -6.49949      3.28836     -4.87278        -0.005043      0.003516     -0.010879
      0.00000      9.86507      0.00000         0.000500     -0.003267     -0.000793
      2.09186      3.28836     -4.88349         0.002979      0.000142      0.005376
      4.29568      6.57671     -0.00535        -0.000782      0.002357      0.000532
     -2.20381      6.57671     -4.87814        -0.001609      0.000231     -0.002434
     -6.04614      6.57671     -8.72448         0.135786     -0.009575     -0.052742
     -8.13800      6.57671     -3.84099         0.004729     -0.003151     -0.001095
     -1.75046      3.28836     -8.72983        -0.012569      0.007638      0.002875
     -3.84233      3.28836     -3.84634        -0.001555      0.001208      0.001925
     -1.75046      9.86507     -8.72983         0.008364     -0.002037     -0.000168
     -3.84233      9.86507     -3.84634         0.002013     -0.000803      0.000296
      2.54522      6.57671     -8.73518        -0.002897      0.002076      0.001551
      0.45335      6.57671     -3.85169        -0.000902      0.000867      0.002126
      3.73038      6.57671     -5.91529        -0.013430      0.000889      0.004943
      1.63851      6.57671     -1.03180        -0.006119      0.000438      0.002281
     -0.56530      9.86507     -5.90993         0.010210      0.001404     -0.006410
     -2.65716      9.86507     -1.02644         0.006146      0.000922     -0.006538
     -0.56530      3.28836     -5.90993        -0.003134      0.005430      0.004437
     -2.65716      3.28836     -1.02644        -0.004161      0.003509      0.005612
     -4.86097      6.57671     -5.90458        -0.009577     -0.004042     -0.007247
     -6.95284      6.57671     -1.02109        -0.003319     -0.001045     -0.004673
     -2.96639     11.08797     -6.25376         0.002537     -0.013646      0.001190
      3.53310      4.51126     -1.38098         0.003097      0.000323     -0.001076
      1.32928      7.79962     -6.25911         0.002635      0.005800     -0.001242
     -0.76258      7.79962     -1.37562         0.003625     -0.009745      0.007847
     -7.26207      7.79962     -6.24841         0.022711     -0.030566     -0.001694
     -0.76258      1.22290     -1.37562         0.002771     -0.000008      0.000501
     -2.96639      4.51126     -6.25376         0.000297      0.002755     -0.001316
     -5.05826      4.51126     -1.37027         0.005093     -0.010562     -0.001177
     -7.94072      4.51126     -8.37530         0.012919     -0.039568     -0.007828
     -1.44123     11.08797     -3.50251        -0.002472     -0.006022      0.000159
     -3.64504      1.22290     -8.38065        -0.011690      0.004113     -0.002923
      2.85445      7.79962     -3.50787        -0.005145     -0.000929      0.000439
     -3.64504      7.79962     -8.38065        -0.011856     -0.011695     -0.002730
     -5.73691      7.79962     -3.49716        -0.004104     -0.004758     -0.003958
      0.65063      4.51126     -8.38600        -0.003817      0.009156      0.000224
     -1.44123      4.51126     -3.50251        -0.004057     -0.000977      0.003138
     -7.94072      8.64217     -8.37530         0.017600     -0.034922      0.015348
     -1.44123      2.06545     -3.50251        -0.004008      0.005952      0.003899
     -3.64504      5.35381     -8.38065        -0.014776      0.011123     -0.002619
     -5.73691      5.35381     -3.49716        -0.005310      0.000009     -0.006267
     -3.64504     11.93052     -8.38065        -0.009019     -0.004048     -0.003114
      2.85445      5.35381     -3.50787        -0.004722      0.005205      0.001383
      0.65063      8.64217     -8.38600        -0.003089      0.015671      0.001340
     -1.44123      8.64217     -3.50251        -0.002734      0.001357     -0.000238
     -2.96639      2.06545     -6.25376        -0.002147      0.013014      0.001240
      3.53310      8.64217     -1.38098         0.004393      0.004393      0.001009
     -7.26207      5.35381     -6.24841         0.024920     -0.019241      0.012335
     -0.76258     11.93052     -1.37562         0.003722      0.001751     -0.000512
      1.32928      5.35381     -6.25911         0.003371      0.009565      0.000290
     -0.76258      5.35381     -1.37562         0.001980      0.007584      0.010028
     -2.96639      8.64217     -6.25376         0.004298     -0.001678     -0.001145
     -5.05826      8.64217     -1.37027         0.001880      0.006100     -0.007120
     -9.74923      6.57671     -7.30918         0.074721     -0.009618     -0.021423
      5.34161      6.57671     -2.44710        -0.002517      0.000718      0.002030
     -5.45356      3.28836     -7.31453        -0.014729      0.008499      0.000956
      1.04593      9.86507     -2.44175         0.001686     -0.000882     -0.001454
     -5.45356      9.86507     -7.31453         0.009063     -0.002125     -0.001675
      1.04593      3.28836     -2.44175        -0.004743      0.001301      0.001884
     -1.15788      6.57671     -7.31988        -0.005135      0.001813      0.000905
     -3.24974      6.57671     -2.43639         0.008621     -0.001328     -0.004040
      0.00000      0.00000      0.00000         0.007174     -0.000628      0.003759
      2.09186      6.57671     -4.88349         0.005256     -0.005028     -0.002339
     -4.29568      3.28836      0.00535        -0.013799     -0.009043     -0.015275
     -2.20381      9.86507     -4.87814        -0.006055      0.006129      0.001248
      4.29568      3.28836     -0.00535         0.004469     -0.021071      0.017340
     -2.20381      3.28836     -4.87814         0.005640     -0.007596     -0.006327
      0.00000      6.57671      0.00000         0.035813      0.003218     -0.023398
     -6.49949      6.57671     -4.87278        -0.002881      0.020655      0.022398
     -7.81735      6.56456     -7.93565        -0.361142      0.200114      0.034831
     -9.92510      6.57671     -3.05214        -0.000862      0.000784     -0.005439
     -3.53756      3.28836     -7.94098         0.033657     -0.024761      0.003016
     -5.62942      3.28836     -3.05749         0.006701     -0.000062      0.011436
     -3.53756      9.86507     -7.94098        -0.001530      0.021096      0.009500
     -5.62942      9.86507     -3.05749         0.004499     -0.002995      0.004936
      0.75812      6.57671     -7.94633         0.008049     -0.017440      0.002499
     -1.33375      6.57671     -3.06284        -0.001085      0.000822     -0.002777
      5.51748      6.57671     -6.70414         0.061980      0.003515     -0.028268
      3.42561      6.57671     -1.82065         0.003006     -0.005423     -0.007512
      1.22180      9.86507     -6.69878        -0.004930     -0.052760      0.021068
     -0.87007      9.86507     -1.81529        -0.010523      0.009121     -0.001814
      1.22180      3.28836     -6.69878        -0.025433     -0.025703     -0.029227
     -0.87007      3.28836     -1.81529         0.005484     -0.011364     -0.014195
     -3.07388      6.57671     -6.69343         0.017415      0.000171      0.002538
     -5.16574      6.57671     -1.80994         0.000416      0.009296      0.028140
 -----------------------------------------------------------------------------------
    total drift:                               -0.000696      0.000014      0.000199
```

## Frequencies at the wave vectors that the supercell holds, in THz

(0.500, 0.000, 0.000): 1.10 2.82 3.00 3.23 4.04 4.34 4.83 5.14 5.25 5.42 5.47 5.70 6.17 6.70 7.65 7.95 8.33 8.54 8.58 10.03 10.08 10.97 12.24 12.27 13.27 13.40 13.66 14.46 15.44 16.33 16.91 18.10 19.73

(0.000, 0.500, 0.500): 1.16 2.80 3.78 4.13 4.16 4.26 4.26 4.91 5.24 5.27 5.84 5.90 6.01 6.46 6.96 7.53 7.64 8.54 10.03 10.10 10.92 10.97 11.97 12.10 12.88 13.16 14.05 14.42 15.45 15.79 16.58 18.46 19.48

(0.500, 0.500, 0.500): 1.84 2.38 3.45 3.56 3.71 4.26 4.53 5.20 5.41 5.63 5.99 6.19 6.20 6.33 6.48 7.50 8.96 9.25 10.17 10.38 10.70 10.77 11.44 11.83 11.93 13.74 13.93 14.65 14.79 16.44 16.77 18.14 18.28

(−0.250, 0.500, 0.000): 1.89 3.05 3.36 3.49 3.61 4.05 4.73 4.91 5.11 5.59 5.73 6.25 6.79 7.02 7.31 7.65 7.79 9.06 9.16 10.03 10.28 11.40 11.96 12.45 12.68 13.24 13.60 14.66 15.39 15.56 17.31 18.47 19.18

Further known sources of error: the phonons' missing dipole–dipole term.
